# Phonons of S2 in DFT: NiH2BrN

Calculated with VASP (r²SCAN+rVV10) and phonopy.

## The displacements

| Run | Atom | Displacement (Å) | Energy above the undisplaced cell (meV) | Restoring force over displacement (eV/Å²) | Electronic steps |
| --- | --- | --- | --- | --- | --- |
| 1 | H 1 | 0.0104 −0.0171 0.0000 | 4.55 | 22.396 | 24 |
| 2 | H 1 | 0.0105 0.0170 −0.0000 | 1.15 | 5.761 | 22 |
| 3 | H 1 | 0.0000 0.0030 0.0198 | 1.04 | 5.184 | 24 |
| 4 | H 3 | 0.0104 −0.0171 0.0000 | 1.26 | 6.434 | 22 |
| 5 | H 3 | 0.0105 0.0170 −0.0000 | 4.72 | 23.004 | 24 |
| 6 | H 3 | 0.0000 0.0030 0.0198 | 4.61 | 22.388 | 24 |
| 7 | H 5 | 0.0104 −0.0171 0.0000 | 4.61 | 22.983 | 24 |
| 8 | H 5 | 0.0105 0.0170 −0.0000 | 1.29 | 6.348 | 24 |
| 9 | H 5 | 0.0000 0.0030 0.0198 | 4.75 | 23.696 | 23 |
| 10 | H 7 | 0.0104 −0.0171 0.0000 | 6.35 | 32.628 | 24 |
| 11 | H 7 | 0.0105 0.0170 −0.0000 | 2.17 | 10.673 | 24 |
| 12 | H 7 | 0.0000 0.0030 0.0198 | 3.21 | 15.769 | 22 |
| 13 | H 9 | 0.0104 −0.0171 0.0000 | 0.87 | 4.407 | 22 |
| 14 | H 9 | 0.0105 0.0170 −0.0000 | 6.37 | 31.649 | 24 |
| 15 | H 9 | 0.0000 0.0030 0.0198 | 1.16 | 6.546 | 24 |
| 16 | H 11 | 0.0104 −0.0171 0.0000 | 1.20 | 5.783 | 24 |
| 17 | H 11 | 0.0105 0.0170 −0.0000 | 4.65 | 22.331 | 22 |
| 18 | H 11 | 0.0000 0.0030 0.0198 | 0.94 | 4.882 | 24 |
| 19 | H 13 | 0.0104 −0.0171 0.0000 | 6.09 | 31.346 | 24 |
| 20 | H 13 | 0.0105 0.0170 −0.0000 | 0.84 | 4.398 | 23 |
| 21 | H 13 | 0.0000 0.0030 0.0198 | 1.22 | 6.295 | 24 |
| 22 | H 15 | 0.0104 −0.0171 0.0000 | 2.12 | 10.647 | 24 |
| 23 | H 15 | 0.0105 0.0170 −0.0000 | 6.43 | 32.650 | 24 |
| 24 | H 15 | 0.0000 0.0030 0.0198 | 3.22 | 16.054 | 21 |
| 25 | N 17 | 0.0104 −0.0171 0.0000 | 7.91 | 39.412 | 24 |
| 26 | N 17 | 0.0105 0.0170 −0.0000 | 8.87 | 43.991 | 22 |
| 27 | N 17 | 0.0000 0.0030 0.0198 | 7.63 | 38.086 | 24 |
| 28 | N 19 | 0.0104 −0.0171 0.0000 | 8.37 | 41.704 | 24 |
| 29 | N 19 | 0.0105 0.0170 −0.0000 | 8.85 | 44.540 | 21 |
| 30 | N 19 | 0.0000 0.0030 0.0198 | 6.25 | 31.495 | 22 |
| 31 | N 21 | 0.0104 −0.0171 0.0000 | 8.92 | 43.835 | 24 |
| 32 | N 21 | 0.0105 0.0170 −0.0000 | 7.87 | 39.425 | 24 |
| 33 | N 21 | 0.0000 0.0030 0.0198 | 7.82 | 39.373 | 24 |
| 34 | N 23 | 0.0104 −0.0171 0.0000 | 8.98 | 44.572 | 23 |
| 35 | N 23 | 0.0105 0.0170 −0.0000 | 8.30 | 41.686 | 24 |
| 36 | N 23 | 0.0000 0.0030 0.0198 | 6.31 | 31.493 | 21 |
| 37 | Ni 25 | 0.0104 −0.0171 0.0000 | 2.63 | 13.347 | 21 |
| 38 | Ni 25 | 0.0105 0.0170 −0.0000 | 4.58 | 23.656 | 22 |
| 39 | Ni 25 | 0.0000 0.0030 0.0198 | 4.57 | 23.003 | 24 |
| 40 | Ni 27 | 0.0104 −0.0171 0.0000 | 4.69 | 22.770 | 24 |
| 41 | Ni 27 | 0.0105 0.0170 −0.0000 | 2.59 | 12.731 | 21 |
| 42 | Ni 27 | 0.0000 0.0030 0.0198 | 4.70 | 22.963 | 21 |
| 43 | Ni 29 | 0.0104 −0.0171 0.0000 | 1.83 | 9.879 | 24 |
| 44 | Ni 29 | 0.0105 0.0170 −0.0000 | 1.89 | 8.923 | 22 |
| 45 | Ni 29 | 0.0000 0.0030 0.0198 | 1.52 | 7.116 | 24 |
| 46 | Ni 31 | 0.0104 −0.0171 0.0000 | 1.91 | 8.466 | 24 |
| 47 | Ni 31 | 0.0105 0.0170 −0.0000 | 1.94 | 9.731 | 24 |
| 48 | Ni 31 | 0.0000 0.0030 0.0198 | 1.32 | 6.960 | 22 |
| 49 | Br 33 | 0.0104 −0.0171 0.0000 | 0.99 | 5.269 | 24 |
| 50 | Br 33 | 0.0105 0.0170 −0.0000 | 1.14 | 5.358 | 22 |
| 51 | Br 33 | 0.0000 0.0030 0.0198 | 0.86 | 4.707 | 24 |
| 52 | Br 35 | 0.0104 −0.0171 0.0000 | 0.80 | 4.094 | 22 |
| 53 | Br 35 | 0.0105 0.0170 −0.0000 | 0.84 | 5.074 | 24 |
| 54 | Br 35 | 0.0000 0.0030 0.0198 | 1.02 | 4.311 | 21 |
| 55 | Br 37 | 0.0104 −0.0171 0.0000 | 0.98 | 5.083 | 21 |
| 56 | Br 37 | 0.0105 0.0170 −0.0000 | 0.79 | 4.097 | 21 |
| 57 | Br 37 | 0.0000 0.0030 0.0198 | 0.85 | 4.264 | 22 |
| 58 | Br 39 | 0.0104 −0.0171 0.0000 | 1.13 | 5.358 | 24 |
| 59 | Br 39 | 0.0105 0.0170 −0.0000 | 1.00 | 5.280 | 24 |
| 60 | Br 39 | 0.0000 0.0030 0.0198 | 0.92 | 4.825 | 21 |
| 61 | H 1 | −0.0104 0.0171 −0.0000 | 4.73 | 23.997 | 24 |
| 62 | H 1 | −0.0105 −0.0170 0.0000 | 1.10 | 5.486 | 24 |
| 63 | H 1 | −0.0000 −0.0030 −0.0198 | 0.97 | 4.865 | 24 |
| 64 | H 3 | −0.0104 0.0171 −0.0000 | 1.39 | 6.753 | 21 |
| 65 | H 3 | −0.0105 −0.0170 0.0000 | 4.81 | 24.612 | 24 |
| 66 | H 3 | −0.0000 −0.0030 −0.0198 | 4.61 | 23.693 | 23 |
| 67 | H 5 | −0.0104 0.0171 −0.0000 | 4.91 | 24.584 | 23 |
| 68 | H 5 | −0.0105 −0.0170 0.0000 | 1.31 | 6.664 | 24 |
| 69 | H 5 | −0.0000 −0.0030 −0.0198 | 4.47 | 22.394 | 22 |
| 70 | H 7 | −0.0104 0.0171 −0.0000 | 6.09 | 29.628 | 23 |
| 71 | H 7 | −0.0105 −0.0170 0.0000 | 2.06 | 10.476 | 24 |
| 72 | H 7 | −0.0000 −0.0030 −0.0198 | 3.16 | 16.063 | 24 |
| 73 | H 9 | −0.0104 0.0171 −0.0000 | 0.87 | 4.266 | 22 |
| 74 | H 9 | −0.0105 −0.0170 0.0000 | 5.69 | 28.687 | 24 |
| 75 | H 9 | −0.0000 −0.0030 −0.0198 | 1.39 | 6.201 | 24 |
| 76 | H 11 | −0.0104 0.0171 −0.0000 | 1.06 | 5.508 | 24 |
| 77 | H 11 | −0.0105 −0.0170 0.0000 | 4.60 | 23.915 | 23 |
| 78 | H 11 | −0.0000 −0.0030 −0.0198 | 1.08 | 5.205 | 23 |
| 79 | H 13 | −0.0104 0.0171 −0.0000 | 5.85 | 28.434 | 23 |
| 80 | H 13 | −0.0105 −0.0170 0.0000 | 0.89 | 4.261 | 24 |
| 81 | H 13 | −0.0000 −0.0030 −0.0198 | 1.37 | 6.639 | 24 |
| 82 | H 15 | −0.0104 0.0171 −0.0000 | 2.10 | 10.440 | 22 |
| 83 | H 15 | −0.0105 −0.0170 0.0000 | 6.03 | 29.640 | 21 |
| 84 | H 15 | −0.0000 −0.0030 −0.0198 | 3.15 | 15.768 | 24 |
| 85 | N 17 | −0.0104 0.0171 −0.0000 | 7.72 | 38.763 | 23 |
| 86 | N 17 | −0.0105 −0.0170 0.0000 | 9.29 | 46.730 | 21 |
| 87 | N 17 | −0.0000 −0.0030 −0.0198 | 7.85 | 39.278 | 22 |
| 88 | N 19 | −0.0104 0.0171 −0.0000 | 8.93 | 44.805 | 21 |
| 89 | N 19 | −0.0105 −0.0170 0.0000 | 8.71 | 43.258 | 24 |
| 90 | N 19 | −0.0000 −0.0030 −0.0198 | 6.37 | 31.544 | 22 |
| 91 | N 21 | −0.0104 0.0171 −0.0000 | 9.15 | 46.536 | 24 |
| 92 | N 21 | −0.0105 −0.0170 0.0000 | 7.77 | 38.770 | 24 |
| 93 | N 21 | −0.0000 −0.0030 −0.0198 | 7.68 | 38.124 | 22 |
| 94 | N 23 | −0.0104 0.0171 −0.0000 | 8.59 | 43.287 | 24 |
| 95 | N 23 | −0.0105 −0.0170 0.0000 | 8.99 | 44.802 | 22 |
| 96 | N 23 | −0.0000 −0.0030 −0.0198 | 6.29 | 31.426 | 24 |
| 97 | Ni 25 | −0.0104 0.0171 −0.0000 | 2.45 | 12.256 | 24 |
| 98 | Ni 25 | −0.0105 −0.0170 0.0000 | 4.61 | 22.420 | 22 |
| 99 | Ni 25 | −0.0000 −0.0030 −0.0198 | 4.32 | 22.069 | 24 |
| 100 | Ni 27 | −0.0104 0.0171 −0.0000 | 4.53 | 23.495 | 22 |
| 101 | Ni 27 | −0.0105 −0.0170 0.0000 | 2.46 | 12.819 | 21 |
| 102 | Ni 27 | −0.0000 −0.0030 −0.0198 | 4.54 | 22.509 | 24 |
| 103 | Ni 29 | −0.0104 0.0171 −0.0000 | 2.19 | 10.083 | 24 |
| 104 | Ni 29 | −0.0105 −0.0170 0.0000 | 1.71 | 9.142 | 22 |
| 105 | Ni 29 | −0.0000 −0.0030 −0.0198 | 1.54 | 7.736 | 21 |
| 106 | Ni 31 | −0.0104 0.0171 −0.0000 | 1.57 | 9.327 | 22 |
| 107 | Ni 31 | −0.0105 −0.0170 0.0000 | 2.14 | 10.353 | 24 |
| 108 | Ni 31 | −0.0000 −0.0030 −0.0198 | 1.52 | 7.591 | 22 |
| 109 | Br 33 | −0.0104 0.0171 −0.0000 | 1.08 | 5.082 | 24 |
| 110 | Br 33 | −0.0105 −0.0170 0.0000 | 1.05 | 5.534 | 22 |
| 111 | Br 33 | −0.0000 −0.0030 −0.0198 | 1.04 | 4.822 | 22 |
| 112 | Br 35 | −0.0104 0.0171 −0.0000 | 0.88 | 4.245 | 21 |
| 113 | Br 35 | −0.0105 −0.0170 0.0000 | 1.12 | 4.751 | 24 |
| 114 | Br 35 | −0.0000 −0.0030 −0.0198 | 0.71 | 4.263 | 22 |
| 115 | Br 37 | −0.0104 0.0171 −0.0000 | 1.00 | 4.796 | 24 |
| 116 | Br 37 | −0.0105 −0.0170 0.0000 | 0.88 | 4.247 | 24 |
| 117 | Br 37 | −0.0000 −0.0030 −0.0198 | 0.86 | 4.305 | 22 |
| 118 | Br 39 | −0.0104 0.0171 −0.0000 | 1.05 | 5.554 | 24 |
| 119 | Br 39 | −0.0105 −0.0170 0.0000 | 1.07 | 5.055 | 22 |
| 120 | Br 39 | −0.0000 −0.0030 −0.0198 | 0.98 | 4.717 | 24 |

## The run that the report quotes

```
DAV:  18    -0.345120849994E+03   -0.57928E-04   -0.25684E-04 13056   0.296E-01    0.289E-02
DAV:  19    -0.345120870946E+03   -0.20952E-04   -0.35648E-05 11096   0.145E-01    0.200E-02
DAV:  20    -0.345120881043E+03   -0.10096E-04   -0.26666E-05  9976   0.829E-02    0.997E-03
DAV:  21    -0.345120870972E+03    0.10071E-04   -0.10175E-05  7752   0.955E-02    0.460E-03
DAV:  22    -0.345120872667E+03   -0.16956E-05   -0.43439E-06  5744   0.347E-02    0.321E-03
DAV:  23    -0.345120875543E+03   -0.28754E-05   -0.11321E-06  5256   0.359E-02    0.164E-03
DAV:  24    -0.345120875755E+03   -0.21281E-06   -0.10353E-06  5184   0.200E-02
   1 F= -.34512088E+03 E0= -.34512088E+03  d E =-.285193E-14  mag=     8.0000
```

```
  FREE ENERGIE OF THE ION-ELECTRON SYSTEM (eV)
  ---------------------------------------------------
  free  energy   TOTEN  =      -345.12087576 eV

  energy  without entropy=     -345.12087576  energy(sigma->0) =     -345.12087576
 POSITION                                       TOTAL-FORCE (eV/Angst)
 -----------------------------------------------------------------------------------
      1.91299      1.23907      8.18246        -0.000902     -0.000250     -0.000634
      5.69317      1.23317      8.18063        -0.000153     -0.000657     -0.000353
      3.09469      1.40916      0.88566         0.015921      0.162028      0.087588
      3.08410     -4.74879      0.89464        -0.000814     -0.003235     -0.003589
      4.99101     -0.05624      9.71050         0.000269     -0.001226     -0.002882
      1.21083     -0.05033      9.71233         0.002200     -0.001276     -0.002248
      2.43998      0.56518      3.17372         0.002805     -0.004115     -0.002308
      6.22016      0.55928      3.17188         0.001652     -0.003720     -0.001715
      3.73249      4.52387      0.00079        -0.005856     -0.004847      0.007542
      3.72190     -1.63408      0.00977        -0.006278     -0.007149      0.008149
      3.79946      0.11418      2.41482        -0.005784     -0.002368      0.003224
      3.81005      6.27213      2.40584        -0.007999     -0.003407      0.002280
      1.83915      2.98352     10.58270        -0.474102      0.422469     -0.189731
      5.61934      2.97762     10.58086         0.005812     -0.001080      0.002298
      4.33089      0.78887      7.42371        -0.000041     -0.001378     -0.000505
      0.55071      0.79477      7.42554         0.000552     -0.000352     -0.000524
      4.50370      0.55520     10.36890        -0.016967      0.011629      0.014028
      0.72352      0.56111     10.37073        -0.001512      0.002287      0.002903
      6.64743     -0.22763      2.67813         0.005599      0.004612      0.002686
      2.86725     -0.22172      2.67997         0.006734      0.009716     -0.005239
      2.59858      0.81261      0.22775         0.531257     -0.759382      0.118277
      6.38920      0.78965      0.22594        -0.003402      0.004315      0.000599
      0.98219      1.57947      7.91895         0.003040      0.001676      0.000174
      4.76238      1.57357      7.91712        -0.000031     -0.006948      0.012989
      5.63340     -0.65397      1.14175         0.005787      0.003197     -0.000154
      1.85322     -0.64807      1.14358         0.011915      0.100208     -0.054696
      3.75111      2.00186      9.45563        -0.075092      0.068778      0.026908
      3.74052     -4.15609      9.46461        -0.016667     -0.004993     -0.008907
      3.01913      4.36653      3.83407         0.001980     -0.011752      0.002113
      3.00854     -1.79142      3.84305         0.004558     -0.012792      0.001876
      4.89979     -3.01578      6.76160        -0.008610      0.013967     -0.003250
      4.91038      3.14217      6.75262        -0.010335      0.016350     -0.003114
      4.88976     -0.92730      5.36746        -0.000183     -0.003878      0.003729
      1.10958     -0.92140      5.36929        -0.000005     -0.004159      0.003506
      4.89455     -2.70893      2.25396         0.006831      0.007590     -0.002278
      4.90514      3.44902      2.24498         0.017608      0.005554     -0.010731
      3.02107      4.05887      8.34462         0.006918     -0.000171     -0.012261
      3.01048     -2.09908      8.35360         0.004091     -0.000713     -0.002423
      3.00579      2.27818      5.22818         0.000214      0.002800      0.002871
      2.99520     -3.87977      5.23716        -0.001009      0.002671      0.003804
 -----------------------------------------------------------------------------------
    total drift:                               -0.012186      0.007241      0.001427
```

## Frequencies at the wave vectors that the supercell holds, in THz

(0.500, 0.500, 0.000): 2.41 2.42 2.63 2.65 2.88 2.92 3.06 3.08 3.38 3.40 3.96 3.98 4.22 4.23 4.41 4.42 4.93 4.94 5.09 5.10 5.57 5.58 6.79 6.84 6.93 7.04 8.52 8.67 13.95 13.96 15.93 15.95 16.83 16.87 17.21 17.28 18.30 18.35 18.97 19.09 25.95 26.03 27.19 27.28 28.76 28.82 30.24 30.34 45.98 46.02 46.33 46.38 98.70 98.74 99.70 99.82 102.24 102.27 102.32 102.41

Further known sources of error: the phonons' missing dipole–dipole term.
